# A shear to the peak of the stress for S1: Rb3Cu2SeBr3

Its self-consistent runs, the preliminary ones and those for corrections included. Energies and band edges depend on the cutoff and k-points, and different programs and functionals share no zero. A gap that is reported also takes in k-points off these meshes
| Program | Functional | Cutoff (eV) | Cell | Å³/atom | k-points | Energy (eV) | Band edges on its mesh (eV) | Pressure (GPa) | Largest force (eV/Å) |
| --- | --- | --- | --- | --- | --- | --- | --- | --- | --- |
| Our DFT code | r2scan+rvv10 | 500 | Rb12Cu8Se4Br12 | 32.805 | 8 | −147812.71737 | 4.4159 5.4840 | −0.000 | 0.0059 |
| Our DFT code | r2scan+rvv10 | 500 | Rb12Cu8Se4Br12 | 32.805 | 15 | −147812.72137 | 4.4563 5.4834 | −0.003 | 0.0063 |
| Our DFT code | r2scan+rvv10 | 500 | Rb12Cu8Se4Br12 | 32.805 | 9 | −147812.71667 | 4.5173 5.5239 | 0.039 | 0.0001 |
| Our DFT code | r2scan+rvv10 | 500 | Rb12Cu8Se4Br12 | 33.133 | 9 | −147812.70971 | 4.4196 5.4242 | −0.132 | 0.0002 |
| Our DFT code | r2scan+rvv10 | 500 | Rb12Cu8Se4Br12 | 33.133 | 9 | −147812.70475 | 4.4281 5.4722 | −0.137 | 0.0005 |
| Our DFT code | r2scan+rvv10 | 500 | Rb12Cu8Se4Br12 | 33.133 | 9 | −147812.70813 | 4.4479 5.4528 | −0.140 | 0.0012 |
| Our DFT code | r2scan+rvv10 | 500 | Rb12Cu8Se4Br12 | 32.878 | 9 | −147812.71696 | 4.4991 5.5080 | −0.001 | 0.0012 |
| Our DFT code | r2scan+rvv10 | 500 | Rb12Cu8Se4Br12 | 33.097 | 9 | −147812.71597 | 4.3977 5.4084 | −0.163 | 0.0016 |
| Our DFT code | r2scan+rvv10 | 500 | Rb12Cu8Se4Br12 | 32.799 | 9 | −147812.72163 | 4.4746 5.4759 | −0.006 | 0.0006 |
| Our DFT code | r2scan+rvv10 | 500 | Rb12Cu8Se4Br12 | 32.788 | 9 | −147812.72165 | 4.4768 5.4776 | 0.001 | 0.0006 |
| Our DFT code | r2scan+rvv10 | 500 | Rb12Cu8Se4Br12 | 32.951 | 9 | −147812.71223 | 4.5145 5.5265 | −0.007 | 0.0007 |
| Our DFT code | r2scan+rvv10 | 500 | Rb12Cu8Se4Br12 | 32.939 | 9 | −147812.71226 | 4.5174 5.5288 | −0.000 | 0.0018 |
| Our DFT code | r2scan+rvv10 | 500 | Rb12Cu8Se4Br12 | 32.841 | 9 | −147812.72033 | 4.4835 5.4900 | −0.006 | 0.0007 |
| Our DFT code | r2scan+rvv10 | 500 | Rb12Cu8Se4Br12 | 32.830 | 9 | −147812.72033 | 4.4876 5.4933 | 0.001 | 0.0009 |
| Our DFT code | r2scan+rvv10 | 500 | Rb12Cu8Se4Br12 | 32.914 | 9 | −147812.71344 | 4.5149 5.5256 | 0.004 | 0.0001 |
| Our DFT code | r2scan+rvv10 | 500 | Rb12Cu8Se4Br12 | 32.922 | 9 | −147812.71346 | 4.5110 5.5224 | −0.000 | 0.0012 |
